# The insertion of one atom for S4: NaZn2AsSe

Its self-consistent runs, the preliminary ones and those for corrections included. Energies and band edges depend on the cutoff and k-points, and different programs and functionals share no zero
| Program | Functional | Cutoff (eV) | Cell | Å³/atom | k-points | Energy (eV) | Pressure (GPa) | Largest force (eV/Å) |
| --- | --- | --- | --- | --- | --- | --- | --- | --- |
| VASP | r2scan+rvv10 | 600 | Na2Zn4As2Se2H1 | 20.020 | 13 | −106.81507 | 0.116 | 0.3053 |
| VASP | r2scan+rvv10 (spin) | 600 | Na2Zn4As2Se2H1 | 20.020 | 13 | −106.81534 | 0.090 | 0.3042 |
| VASP | r2scan+rvv10 (spin) | 600 | Na2Zn4As2Se2H1 | 20.020 | 13 | −106.81510 | 0.127 | 0.3052 |
| VASP | r2scan+rvv10 | 600 | Na2Zn4As2Se2H1 | 20.012 | 13 | −106.85708 | 0.023 | 0.0089 |
| VASP | r2scan+rvv10 | 600 | Na2Zn4As2Se2H1 | 20.020 | 13 | −106.73480 | 0.124 | 0.3554 |
| VASP | r2scan+rvv10 (spin) | 600 | Na2Zn4As2Se2H1 | 20.020 | 13 | −106.73478 | 0.113 | 0.3555 |
| VASP | r2scan+rvv10 (spin) | 600 | Na2Zn4As2Se2H1 | 20.020 | 13 | −106.73513 | 0.105 | 0.3555 |
| VASP | r2scan+rvv10 | 600 | Na2Zn4As2Se2H1 | 20.000 | 13 | −106.76764 | −0.057 | 0.0200 |
| VASP | r2scan+rvv10 | 600 | Na2Zn4As2Se2H1 | 20.240 | 7 | −106.61802 | 0.078 | 0.2552 |
| VASP | r2scan+rvv10 (spin) | 600 | Na2Zn4As2Se2H1 | 20.240 | 7 | −106.62168 | 0.067 | 0.2519 |
| VASP | r2scan+rvv10 (spin) | 600 | Na2Zn4As2Se2H1 | 20.302 | 7 | −106.65256 | 0.030 | 0.0264 |
| VASP | r2scan+rvv10 | 600 | Na2Zn4As2Se2H1 | 20.018 | 13 | −106.85710 | 0.005 | 0.0063 |
| VASP | r2scan+rvv10 | 600 | Na2Zn4As2Se2H1 | 20.018 | 26 | −106.85601 | 0.063 | 0.0113 |
| VASP | r2scan+rvv10 | 600 | Na2Zn4As2Se2 | 21.056 | 7 | −104.27711 | −0.040 | 0.0038 |
| VASP | r2scan+rvv10 | 600 | Na2Zn4As2Se2 | 21.056 | 14 | −104.27983 | 0.053 | 0.0030 |
| VASP | r2scan+rvv10 | 600 | Na2Zn4As2Se2 | 21.048 | 13 | −104.27706 | 0.043 | 0.0129 |
| VASP | r2scan+rvv10 | 600 | Na2Zn4As2Se2 | 21.048 | 26 | −104.27977 | 0.086 | 0.0148 |
